# Powder patterns and thermal motion: MnSnN6O18, polymorph S5

DFT here is VASP in r²SCAN+rVV10.

The nominal charges in MnSnN6O18 are Mn +4, Sn +2, N +5 and O -2.

Conventional cell of polymorph S5 at 300 K, from DFT's static cell and the learned potential's expansion by zero-point and thermal motion together
| Space group | a (Å) | b | c | α (°) | β | γ |
| --- | --- | --- | --- | --- | --- | --- |
| P-1 | 7.347 | 7.179 | 7.558 | 63.1 | 72.3 | 71.5 |

Its highest X-ray peaks from 2θ = 3.1° to 70°, simulated for a wavelength of 1.5406 Å and lines 0.12° wide, each given by the reflection that adds the most at its top, and how far the learned potential's own cell would shift that
| h k l | d (Å) | 2θ (°) | Peak's height (highest = 100) | Shift in 2θ (°) |
| --- | --- | --- | --- | --- |
| 0 1 1 | 5.839 | 15.16 | 100 | −0.04 |
| 1 0 1 | 5.283 | 16.77 | 68 | −0.08 |
| 1 1 0 | 5.195 | 17.06 | 50 | 0.03 |
| 0 1 −1 | 3.849 | 23.09 | 37 | 0.02 |
| 2 1 1 | 3.574 | 24.89 | 46 | −0.08 |
| −1 1 2 | 2.808 | 31.85 | 39 | −0.06 |

Mean square displacements in S5 at 300 K, in the learned potential (Å²)
| N | O | Mn | Sn |
| --- | --- | --- | --- |
| 0.0195 | 0.0284 | 0.0193 | 0.0142 |

Limits and warnings
Texture, absorption, anomalous scattering and diffuse scattering are left out.
The neutron pattern is the nuclei's alone, with no magnetic lines.
With the force constants interpolated between the supercell's own wave vectors, S5 has imaginary modes down to 0.14i THz, which are left out of any sum that meets them. At q = (1/8, 0, 1/8) in the conventional cell's reciprocal axes, interpolation gives 0.14i THz, and a supercell that holds that wave vector gives 0.20 THz. So that mode is an artefact of the interpolation.
In S5 52% of the rms force at 600 K isn't harmonic, so its values at that temperature and above are rough.
For O in S5 46% of the rms force isn't harmonic at 300 K, so that element's motion is rough from there.
No separate long-range electric term is added to the phonons, so the splitting of longitudinal from transverse optical modes is missing at Γ and rough near it.
Fluorescence from Mn would raise the background at this wavelength (copper Kα₁).
